# Optical properties: MnAg2B12O21, polymorph S11

The nominal charges in MnAg2B12O21 are Mn +2, Ag +2, B +3 and O -2.

Optical properties of MnAg2B12O21 in polymorph S11
Structure: S11 (P1), 36 atoms
Spins: parallel, as relaxed; U − J: Mn 1.6 eV, as calculated in VASP for this composition, chosen within the range tried to match HSE06's moment
Method: independent electrons in r²SCAN+rVV10+U, shifted by 1.27 eV to HSE06's gap
Left out: excitons, local fields (not in the ±; a field response has them), transitions that need a phonon, spin–orbit coupling in the spectrum, bands over 27 eV up, transitions within an open shell


VASP, static dielectric tensor before the shift
     E(ev)        X           Y           Z          XY          YZ          ZX
    0.000000    3.140511    2.890051    3.140258    0.147541   -0.083169    0.097791

VASP, HSE06's levels at the band edges (eV)
 spin component 2
 k-point     6 :       0.5000    0.0000    0.5000
  band No.  band energies     occupation
    105       0.9225      1.00000
    106       1.1446      1.00000
    107       4.9659      0.00000
    108       5.0031      0.00000
 spin component 1
 k-point     7 :       0.0000    0.5000    0.5000
  band No.  band energies     occupation
    108       0.9982      1.00000
    109       1.0517      1.00000
    110       4.0992      0.00000
    111       4.6992      0.00000

Direct transitions in r²SCAN+rVV10+U, with oscillator strengths f along x, y, z
lowest: 1.706 eV at (-0.25, -0.333, 0.333) in spin 1, (Ag d 69% and O p 26%) → (Mn d 62% and O p 29%), f = 0.0009, 0.0210, 0.0035
no single one among the 20 lowest at each point (from at most the 11 highest filled bands to at most the 7 lowest empty ones) has f ≥ 0.05

First and highest prominent peaks of the mean ε₂ below 13 eV
3.12 eV: 0.17, Ag d → Mn d 43% and Ag d → O p 20% (at the absorption edge, so the first search, which began there, missed it)
5.02 eV: 1.28, O p → Mn d 41% and Ag d → Mn d 26%
5.76 eV: 1.07, O p → Mn d 49% and Ag d → Mn d 15%
10.42 eV: 3.00, O p → B p 32% and O p → O p 21%

Gap within each spin, in r²SCAN+U and in HSE06, both at 500 eV on a 2×2×2 mesh plus the band edges' points, with no rVV10 (eV)
spin 1: 1.68, 2.97
spin 2: 2.55, 3.82

Colour of daylight after 10 µm (CIELAB)
after the shift: L* 100, a* -1, b* 2
with no shift: L* 72, a* 34, b* 64

Values (± is the change between k-meshes, and at least the last digit)
Gap in r²SCAN+rVV10+U (eV): 1.68
Gap in HSE06 (eV): 2.95 ± 0.06
Least direct gap after the shift (eV): 2.98 ± 0.06
Gap in HSE06 with r²SCAN+U's spin–orbit change (eV): 2.91 ± 0.06
Mean electronic permittivity after the shift: 2.80 ± 0.01
Most that the missing bands could add to it, by the sum rule: 0.55
Mean permittivity with no shift: 3.06
Mean index at 589 nm: 1.705 ± 0.004
Birefringence at 589 nm without local fields: 0.125 ± 0.001
Abbe number: 24 ± 1
Energy at which absorption first reaches 1 per µm (eV): 2.98 ± 0.06
Absorption 0.5 eV above the least direct gap (1/µm): 0.9 ± 0.1
Ideal solar efficiency of a 500 nm film (%): 2.0 ± 0.2
Solar limit of a perfect absorber with the same gap (%): 5.2 ± 0.7



Wall time and hardware
r²SCAN+rVV10+U, self-consistent (for the spectrum), in VASP at 600 eV, 36 atoms of S11 (P1), 10 k-points, 144 bands: 618 s on 16 CPU cores (AMD EPYC)
r²SCAN+rVV10+U, dielectric function at the held density (for the spectrum), in VASP at 600 eV, 36 atoms of S11 (P1), 8 k-points, 232 bands: 266 s on 16 CPU cores (AMD EPYC)
r²SCAN+rVV10+U, dielectric function at the held density (for the spectrum), in VASP at 600 eV, 36 atoms of S11 (P1), 19 k-points, 240 bands: 909 s on 16 CPU cores (AMD EPYC)
r²SCAN+rVV10+U, dipoles at single k-points at the held density (for the spectrum), in VASP at 600 eV, 36 atoms of S11 (P1), 4 k-points, 160 bands: 248 s on 16 CPU cores (AMD EPYC)
r²SCAN+U, self-consistent (for HSE06's gap), in VASP at 500 eV, 36 atoms of S11 (P1), 8 k-points, 142 bands: 350 s on 16 CPU cores (AMD EPYC)
r²SCAN+U, continued with the band edges' points (for HSE06's gap), in VASP at 500 eV, 36 atoms of S11 (P1), 10 k-points, 142 bands: 235 s on 16 CPU cores (AMD EPYC)
HSE06, self-consistent from converged r²SCAN+U orbitals (for HSE06's gap), in VASP at 500 eV, 36 atoms of S11 (P1), 10 k-points, 120 bands: 2921 s on 16 CPU cores (AMD EPYC)
r²SCAN+U, self-consistent (for the error bar of HSE06's gap), in VASP at 500 eV, 36 atoms of S11 (P1), 2 k-points, 142 bands: 139 s on 16 CPU cores (AMD EPYC)
r²SCAN+U, continued with the band edges' points (for the error bar of HSE06's gap), in VASP at 500 eV, 36 atoms of S11 (P1), 4 k-points, 142 bands: 145 s on 16 CPU cores (AMD EPYC)
HSE06, self-consistent from converged r²SCAN+U orbitals (for the error bar of HSE06's gap), in VASP at 500 eV, 36 atoms of S11 (P1), 4 k-points, 116 bands: 360 s on 16 CPU cores (AMD EPYC)
r²SCAN+U, self-consistent (for the spin–orbit change), in VASP at 500 eV, 36 atoms of S11 (P1), 8 k-points, 142 bands: 329 s on 16 CPU cores (AMD EPYC)
r²SCAN+U, continued with the band edges' points (for the spin–orbit change), in VASP at 500 eV, 36 atoms of S11 (P1), 10 k-points, 142 bands: 205 s on 16 CPU cores (AMD EPYC)
Rough PBE+U steps, only to start the orbitals of spinors (for the spin–orbit change), in VASP at 500 eV, 36 atoms of S11 (P1), 8 k-points, 284 bands: 269 s on 16 CPU cores (AMD EPYC)
r²SCAN+U with spin–orbit coupling, self-consistent (for the spin–orbit change), in VASP at 500 eV, 36 atoms of S11 (P1), 8 k-points, 284 bands: 1539 s on 16 CPU cores (AMD EPYC)
r²SCAN+U with spin–orbit coupling, continued with the band edges' points (for the spin–orbit change), in VASP at 500 eV, 36 atoms of S11 (P1), 10 k-points, 284 bands: 571 s on 16 CPU cores (AMD EPYC)

Further known sources of error: the limited number of empty bands.
